# Optical properties: Lu3B8Sb5O24, polymorph S75

The nominal charges in Lu3B8Sb5O24 are Lu +3, B +3, Sb +3 and O -2.

Optical properties of Lu3B8Sb5O24 in polymorph S75
Structure: S75 (P1), 40 atoms
Method: independent electrons in r²SCAN+rVV10, shifted by 0.82 eV to HSE06's gap
Left out: excitons, local fields (not in the ±; a field response has them), transitions that need a phonon, spin–orbit coupling in the spectrum, bands over 24 eV up


VASP, static dielectric tensor before the shift
     E(ev)        X           Y           Z          XY          YZ          ZX
    0.000000    3.864286    3.994816    3.907699    0.055131    0.011209   -0.076386

VASP, HSE06's levels at the band edges (eV)
 k-point     4 :       0.5000    0.5000    0.0000
  band No.  band energies     occupation
    158       2.4013      2.00000
    159       2.7266      2.00000
    160       7.7464      0.00000
    161       7.8778      0.00000
 k-point    10 :       0.0000    0.3333    0.0000
  band No.  band energies     occupation
    158       2.3639      2.00000
    159       2.6591      2.00000
    160       7.6018      0.00000
    161       7.7815      0.00000

Direct transitions in r²SCAN+rVV10, with oscillator strengths f along x, y, z
lowest: 4.074 eV at Γ, (O p 62% and Sb s 21%) → (Sb p 50% and O p 23%), f = 0.0276, 0.0001, 0.0011
lowest with f ≥ 0.05: 4.137 eV at (0.333, 0.333, 0), (O p 63%, Sb s 20% and Sb p 10%) → (Sb p 52% and O p 22%), f = 0.0072, 0.0505, 0.0660

First and highest prominent peaks of the mean ε₂ below 15 eV
8.46 eV: 4.41, O p → Sb p 22% and O p → O p 13%

Colour of daylight after 10 µm (CIELAB)
after the shift: L* 100, a* 0, b* 0
with no shift: L* 100, a* 0, b* 0

Values (± is the change between k-meshes, and at least the last digit)
Gap in r²SCAN+rVV10 (eV): 4.05
Gap in HSE06 (eV): 4.88 ± 0.01
Least direct gap after the shift (eV): 4.90 ± 0.01
Gap in HSE06 with r²SCAN's spin–orbit change (eV): 4.81 ± 0.01
Mean electronic permittivity after the shift: 3.67 ± 0.01
Most that the missing bands could add to it, by the sum rule: 0.87
Mean permittivity with no shift: 3.92
Mean index at 589 nm: 1.957 ± 0.001
Birefringence at 589 nm without local fields: 0.056 ± 0.001
Abbe number: 31 ± 1
Energy at which absorption first reaches 1 per µm (eV): 4.96 ± 0.01
Absorption 0.5 eV above the least direct gap (1/µm): 23.5 ± 0.3
Exciton's radius in the hydrogen model (Å): 1.3 (under the model's least radius, 8; binding: no value)



Wall time and hardware
Rough PBE steps, only to start the orbitals (for the spectrum), in VASP at 600 eV, 40 atoms of S75 (P1), 14 k-points, 196 bands: 366 s on 16 CPU cores (AMD EPYC)
r²SCAN+rVV10, self-consistent (for the spectrum), in VASP at 600 eV, 40 atoms of S75 (P1), 14 k-points, 196 bands: 687 s on 16 CPU cores (AMD EPYC)
r²SCAN+rVV10, dielectric function at the held density (for the spectrum), in VASP at 600 eV, 40 atoms of S75 (P1), 8 k-points, 304 bands: 356 s on 16 CPU cores (AMD EPYC)
r²SCAN+rVV10, dielectric function at the held density (for the spectrum), in VASP at 600 eV, 40 atoms of S75 (P1), 14 k-points, 304 bands: 630 s on 16 CPU cores (AMD EPYC)
r²SCAN+rVV10, dipoles at single k-points at the held density (for the spectrum), in VASP at 600 eV, 40 atoms of S75 (P1), 3 k-points, 208 bands: 168 s on 16 CPU cores (AMD EPYC)
Rough PBE steps, only to start the orbitals (for HSE06's gap), in VASP at 500 eV, 40 atoms of S75 (P1), 8 k-points, 195 bands: 153 s on 16 CPU cores (AMD EPYC)
r²SCAN, self-consistent (for HSE06's gap), in VASP at 500 eV, 40 atoms of S75 (P1), 8 k-points, 195 bands: 220 s on 16 CPU cores (AMD EPYC)
r²SCAN, continued with the band edges' points (for HSE06's gap), in VASP at 500 eV, 40 atoms of S75 (P1), 10 k-points, 196 bands: 195 s on 16 CPU cores (AMD EPYC)
HSE06, self-consistent from converged r²SCAN orbitals (for HSE06's gap), in VASP at 500 eV, 40 atoms of S75 (P1), 10 k-points, 184 bands: 4604 s on 16 CPU cores (AMD EPYC)
Rough PBE steps, only to start the orbitals (for the error bar of HSE06's gap), in VASP at 500 eV, 40 atoms of S75 (P1), 1 k-point, 196 bands: 33 s on 16 CPU cores (Intel(R) Xeon(R) Processor @ 2.80GHz)
r²SCAN, self-consistent (for the error bar of HSE06's gap), in VASP at 500 eV, 40 atoms of S75 (P1), 1 k-point, 196 bands: 67 s on 16 CPU cores (Intel(R) Xeon(R) Processor @ 2.80GHz)
r²SCAN, continued with the band edges' points (for the error bar of HSE06's gap), in VASP at 500 eV, 40 atoms of S75 (P1), 3 k-points, 196 bands: 116 s on 16 CPU cores (Intel(R) Xeon(R) Processor @ 2.80GHz)
HSE06, self-consistent from converged r²SCAN orbitals (for the error bar of HSE06's gap), in VASP at 500 eV, 40 atoms of S75 (P1), 3 k-points, 192 bands: 291 s on 16 CPU cores (Intel(R) Xeon(R) Processor @ 2.80GHz)
Rough PBE steps, only to start the orbitals (for the spin–orbit change), in VASP at 500 eV, 40 atoms of S75 (P1), 8 k-points, 195 bands: 167 s on 16 CPU cores (AMD EPYC)
r²SCAN, self-consistent (for the spin–orbit change), in VASP at 500 eV, 40 atoms of S75 (P1), 8 k-points, 195 bands: 227 s on 16 CPU cores (AMD EPYC)
r²SCAN, continued with the band edges' points (for the spin–orbit change), in VASP at 500 eV, 40 atoms of S75 (P1), 10 k-points, 196 bands: 214 s on 16 CPU cores (AMD EPYC)
Rough PBE steps, only to start the orbitals of spinors (for the spin–orbit change), in VASP at 500 eV, 40 atoms of S75 (P1), 8 k-points, 392 bands: 1374 s on 16 CPU cores (AMD EPYC)
r²SCAN with spin–orbit coupling, self-consistent (for the spin–orbit change), in VASP at 500 eV, 40 atoms of S75 (P1), 8 k-points, 392 bands: 2040 s on 16 CPU cores (AMD EPYC)
r²SCAN with spin–orbit coupling, continued with the band edges' points (for the spin–orbit change), in VASP at 500 eV, 40 atoms of S75 (P1), 10 k-points, 390 bands: 822 s on 16 CPU cores (AMD EPYC)

Further known sources of error: the limited number of empty bands.
